# Inelastic neutron scattering: Pd2SCl6, polymorph S4

The nominal charges in Pd2SCl6 are Pd +4, S -2 and Cl -1.

Inelastic neutron scattering of polymorph S4: peaks of a powder's coherent one-phonon spectrum at 20 K, from the learned potential's phonons, averaged over Q from 2 to 10 1/Å
A peak is a bin, 0.84 meV wide, that stands over three combined standard errors above the dip between it and any higher one. The search starts after the first bin that lies wholly above 0.1 THz, and at most the ten highest are listed. The spectrum is highest at 1.3 meV, with S = 0.9744 ±0.0842, but that bin doesn't pass this test, so the table omits it.
| Energy (meV) | THz | S (fm² per meV and atom) | Standard error of S over ten batches of directions |
| --- | --- | --- | --- |
| 7.1 | 1.73 | 0.6474 | ±0.0127 |
| 15.6 | 3.76 | 0.3484 | ±0.0082 |
| 20.6 | 4.98 | 0.2629 | ±0.0066 |
| 23.1 | 5.59 | 0.1269 | ±0.0037 |
| 31.5 | 7.62 | 0.1558 | ±0.0029 |
| 35.7 | 8.64 | 0.2140 | ±0.0032 |
| 39.1 | 9.45 | 0.1863 | ±0.0043 |
| 42.5 | 10.27 | 0.1238 | ±0.0030 |
| 46.7 | 11.28 | 0.0400 | ±0.0013 |
| 63.5 | 15.35 | 0.0667 | ±0.0017 |

Limits and warnings
The bars cover the sampling alone. Incoherent scattering, absorption, scattering by several phonons and the modes' widths are left out, as is which Q and E an instrument can reach.
In S4 43% of the rms force at 600 K isn't harmonic, so its values at that temperature and above are rough.
No separate long-range electric term is added to the phonons, so the splitting of longitudinal from transverse optical modes is missing at Γ and rough near it.

Wall time and hardware
The phonons, the pair distributions and the neutron spectra together, in the learned potential, for S4 (18 atoms in the cell): 15 s on one H100 and 20 CPU cores, both shared with up to five other calculations.
